# Phonons of F2-1 in DFT: K2Na5Li19Cu4Ag2Cl32

Calculated with VASP (r²SCAN+rVV10) and phonopy.

## The displacements

| Run | Atom | Displacement (Å) | Energy above the undisplaced cell (meV) | Restoring force over displacement (eV/Å²) | Electronic steps |
| --- | --- | --- | --- | --- | --- |
| 1 | Li 1 | 0.0200 0.0000 −0.0000 | 0.33 | 1.080 | 14 |
| 2 | Li 1 | 0.0052 0.0193 −0.0000 | 0.27 | 1.423 | 12 |
| 3 | Li 1 | 0.0039 0.0067 0.0184 | 0.19 | 1.692 | 14 |
| 4 | Li 2 | 0.0200 0.0000 −0.0000 | 0.32 | 1.359 | 12 |
| 5 | Li 2 | 0.0052 0.0193 −0.0000 | 0.16 | 0.895 | 12 |
| 6 | Li 2 | 0.0039 0.0067 0.0184 | 0.32 | 1.863 | 12 |
| 7 | Li 3 | 0.0200 0.0000 −0.0000 | 0.57 | 1.882 | 14 |
| 8 | Li 3 | 0.0052 0.0193 −0.0000 | 0.38 | 1.527 | 14 |
| 9 | Li 3 | 0.0039 0.0067 0.0184 | 0.35 | 1.388 | 14 |
| 10 | Li 4 | 0.0200 0.0000 −0.0000 | 0.53 | 3.046 | 12 |
| 11 | Li 4 | 0.0052 0.0193 −0.0000 | 0.34 | 0.973 | 14 |
| 12 | Li 4 | 0.0039 0.0067 0.0184 | 0.17 | 0.487 | 13 |
| 13 | Li 5 | 0.0200 0.0000 −0.0000 | 0.23 | 0.625 | 12 |
| 14 | Li 5 | 0.0052 0.0193 −0.0000 | 0.14 | 1.583 | 14 |
| 15 | Li 5 | 0.0039 0.0067 0.0184 | 0.13 | 1.573 | 12 |
| 16 | Li 6 | 0.0200 0.0000 −0.0000 | 0.53 | 2.076 | 14 |
| 17 | Li 6 | 0.0052 0.0193 −0.0000 | 0.27 | 1.620 | 16 |
| 18 | Li 6 | 0.0039 0.0067 0.0184 | 0.35 | 1.537 | 12 |
| 19 | Li 7 | 0.0200 0.0000 −0.0000 | 0.25 | 2.271 | 12 |
| 20 | Li 7 | 0.0052 0.0193 −0.0000 | 0.11 | 2.105 | 12 |
| 21 | Li 7 | 0.0039 0.0067 0.0184 | 0.41 | 2.139 | 12 |
| 22 | Li 8 | 0.0200 0.0000 −0.0000 | 0.19 | 2.231 | 12 |
| 23 | Li 8 | 0.0052 0.0193 −0.0000 | 0.36 | 1.107 | 16 |
| 24 | Li 8 | 0.0039 0.0067 0.0184 | 0.46 | 2.515 | 14 |
| 25 | Li 9 | 0.0200 0.0000 −0.0000 | 0.49 | 1.094 | 14 |
| 26 | Li 9 | 0.0052 0.0193 −0.0000 | 0.44 | 1.614 | 12 |
| 27 | Li 9 | 0.0039 0.0067 0.0184 | 0.55 | 0.913 | 12 |
| 28 | Li 10 | 0.0200 0.0000 −0.0000 | 0.04 | 1.374 | 14 |
| 29 | Li 10 | 0.0052 0.0193 −0.0000 | 0.08 | 1.268 | 12 |
| 30 | Li 10 | 0.0039 0.0067 0.0184 | 0.37 | 1.303 | 14 |
| 32 | Li 11 | 0.0052 0.0193 −0.0000 | 0.21 | 0.989 | 12 |
| 33 | Li 11 | 0.0039 0.0067 0.0184 | 0.10 | 0.947 | 12 |
| 34 | Li 12 | 0.0200 0.0000 −0.0000 | 0.31 | 1.244 | 14 |
| 35 | Li 12 | 0.0052 0.0193 −0.0000 | 0.47 | 2.607 | 12 |
| 36 | Li 12 | 0.0039 0.0067 0.0184 | 0.33 | 1.525 | 12 |
| 37 | Li 13 | 0.0200 0.0000 −0.0000 | 0.40 | 2.058 | 12 |
| 38 | Li 13 | 0.0052 0.0193 −0.0000 | 0.31 | 0.739 | 12 |
| 39 | Li 13 | 0.0039 0.0067 0.0184 | 0.54 | 1.452 | 14 |
| 40 | Li 14 | 0.0200 0.0000 −0.0000 | 0.26 | 1.592 | 12 |
| 41 | Li 14 | 0.0052 0.0193 −0.0000 | 0.07 | 1.252 | 14 |
| 42 | Li 14 | 0.0039 0.0067 0.0184 | 0.13 | 2.067 | 12 |
| 43 | Li 15 | 0.0200 0.0000 −0.0000 | 0.33 | 1.598 | 14 |
| 44 | Li 15 | 0.0052 0.0193 −0.0000 | 0.29 | 0.992 | 14 |
| 45 | Li 15 | 0.0039 0.0067 0.0184 | 0.51 | 0.680 | 14 |
| 46 | Li 16 | 0.0200 0.0000 −0.0000 | 0.25 | 1.877 | 14 |
| 47 | Li 16 | 0.0052 0.0193 −0.0000 | 0.32 | 1.759 | 12 |
| 48 | Li 16 | 0.0039 0.0067 0.0184 | 0.25 | 2.107 | 12 |
| 49 | Li 17 | 0.0200 0.0000 −0.0000 | 0.60 | 1.945 | 14 |
| 50 | Li 17 | 0.0052 0.0193 −0.0000 | 0.36 | 1.327 | 12 |
| 51 | Li 17 | 0.0039 0.0067 0.0184 | 0.23 | 0.942 | 14 |
| 52 | Li 18 | 0.0200 0.0000 −0.0000 | 0.48 | 1.266 | 14 |
| 53 | Li 18 | 0.0052 0.0193 −0.0000 | 0.31 | 1.281 | 14 |
| 54 | Li 18 | 0.0039 0.0067 0.0184 | 0.25 | 0.864 | 14 |
| 55 | Li 19 | 0.0200 0.0000 −0.0000 | 0.58 | 2.093 | 12 |
| 56 | Li 19 | 0.0052 0.0193 −0.0000 | 0.45 | 0.779 | 14 |
| 57 | Li 19 | 0.0039 0.0067 0.0184 | 0.58 | 0.679 | 14 |
| 58 | Na 20 | 0.0200 0.0000 −0.0000 | 0.33 | 2.842 | 14 |
| 59 | Na 20 | 0.0052 0.0193 −0.0000 | 0.66 | 3.843 | 12 |
| 60 | Na 20 | 0.0039 0.0067 0.0184 | 0.65 | 3.373 | 12 |
| 61 | Na 21 | 0.0200 0.0000 −0.0000 | 0.31 | 2.433 | 14 |
| 62 | Na 21 | 0.0052 0.0193 −0.0000 | 0.95 | 5.749 | 14 |
| 63 | Na 21 | 0.0039 0.0067 0.0184 | 0.36 | 1.791 | 14 |
| 64 | Na 22 | 0.0200 0.0000 −0.0000 | 0.61 | 2.172 | 14 |
| 65 | Na 22 | 0.0052 0.0193 −0.0000 | 0.51 | 3.189 | 12 |
| 66 | Na 22 | 0.0039 0.0067 0.0184 | 0.59 | 2.429 | 14 |
| 67 | Na 23 | 0.0200 0.0000 −0.0000 | 0.44 | 1.933 | 14 |
| 68 | Na 23 | 0.0052 0.0193 −0.0000 | 1.06 | 4.927 | 14 |
| 69 | Na 23 | 0.0039 0.0067 0.0184 | 0.51 | 2.219 | 14 |
| 70 | Na 24 | 0.0200 0.0000 −0.0000 | 0.52 | 1.596 | 14 |
| 71 | Na 24 | 0.0052 0.0193 −0.0000 | 0.81 | 3.454 | 14 |
| 72 | Na 24 | 0.0039 0.0067 0.0184 | 0.57 | 2.883 | 12 |
| 73 | Cl 25 | 0.0200 0.0000 −0.0000 | 0.83 | 3.542 | 14 |
| 74 | Cl 25 | 0.0052 0.0193 −0.0000 | 0.93 | 4.485 | 14 |
| 75 | Cl 25 | 0.0039 0.0067 0.0184 | 0.67 | 3.827 | 14 |
| 76 | Cl 26 | 0.0200 0.0000 −0.0000 | 0.70 | 3.387 | 12 |
| 77 | Cl 26 | 0.0052 0.0193 −0.0000 | 1.39 | 6.039 | 14 |
| 78 | Cl 26 | 0.0039 0.0067 0.0184 | 0.47 | 2.128 | 12 |
| 79 | Cl 27 | 0.0200 0.0000 −0.0000 | 0.63 | 2.611 | 14 |
| 80 | Cl 27 | 0.0052 0.0193 −0.0000 | 1.50 | 6.123 | 12 |
| 81 | Cl 27 | 0.0039 0.0067 0.0184 | 0.81 | 2.810 | 12 |
| 82 | Cl 28 | 0.0200 0.0000 −0.0000 | 0.50 | 3.536 | 16 |
| 83 | Cl 28 | 0.0052 0.0193 −0.0000 | 0.48 | 2.931 | 14 |
| 84 | Cl 28 | 0.0039 0.0067 0.0184 | 0.48 | 4.011 | 12 |
| 85 | Cl 29 | 0.0200 0.0000 −0.0000 | 0.85 | 2.524 | 12 |
| 86 | Cl 29 | 0.0052 0.0193 −0.0000 | 1.54 | 5.738 | 12 |
| 87 | Cl 29 | 0.0039 0.0067 0.0184 | 0.94 | 3.639 | 12 |
| 88 | Cl 30 | 0.0200 0.0000 −0.0000 | 0.51 | 3.168 | 12 |
| 89 | Cl 30 | 0.0052 0.0193 −0.0000 | 0.84 | 4.274 | 14 |
| 90 | Cl 30 | 0.0039 0.0067 0.0184 | 0.38 | 2.592 | 12 |
| 91 | Cl 31 | 0.0200 0.0000 −0.0000 | 0.50 | 3.127 | 14 |
| 92 | Cl 31 | 0.0052 0.0193 −0.0000 | 0.63 | 2.780 | 12 |
| 93 | Cl 31 | 0.0039 0.0067 0.0184 | 0.67 | 3.878 | 14 |
| 94 | Cl 32 | 0.0200 0.0000 −0.0000 | 0.60 | 2.996 | 12 |
| 95 | Cl 32 | 0.0052 0.0193 −0.0000 | 1.12 | 5.632 | 12 |
| 96 | Cl 32 | 0.0039 0.0067 0.0184 | 0.62 | 2.839 | 12 |
| 97 | Cl 33 | 0.0200 0.0000 −0.0000 | 0.62 | 3.374 | 14 |
| 98 | Cl 33 | 0.0052 0.0193 −0.0000 | 0.80 | 3.756 | 13 |
| 99 | Cl 33 | 0.0039 0.0067 0.0184 | 0.86 | 4.022 | 14 |
| 100 | Cl 34 | 0.0200 0.0000 −0.0000 | 0.77 | 4.077 | 14 |
| 101 | Cl 34 | 0.0052 0.0193 −0.0000 | 0.85 | 4.833 | 14 |
| 102 | Cl 34 | 0.0039 0.0067 0.0184 | 1.01 | 4.915 | 14 |
| 103 | Cl 35 | 0.0200 0.0000 −0.0000 | 0.80 | 3.104 | 14 |
| 104 | Cl 35 | 0.0052 0.0193 −0.0000 | 0.61 | 3.047 | 14 |
| 105 | Cl 35 | 0.0039 0.0067 0.0184 | 0.90 | 3.850 | 12 |
| 106 | Cl 36 | 0.0200 0.0000 −0.0000 | 0.45 | 2.462 | 12 |
| 107 | Cl 36 | 0.0052 0.0193 −0.0000 | 1.24 | 5.491 | 14 |
| 108 | Cl 36 | 0.0039 0.0067 0.0184 | 0.44 | 2.927 | 12 |
| 109 | Cl 37 | 0.0200 0.0000 −0.0000 | 0.72 | 3.070 | 14 |
| 110 | Cl 37 | 0.0052 0.0193 −0.0000 | 0.65 | 3.010 | 14 |
| 111 | Cl 37 | 0.0039 0.0067 0.0184 | 0.81 | 3.476 | 14 |
| 112 | Cl 38 | 0.0200 0.0000 −0.0000 | 0.77 | 5.282 | 14 |
| 113 | Cl 38 | 0.0052 0.0193 −0.0000 | 0.46 | 2.048 | 14 |
| 114 | Cl 38 | 0.0039 0.0067 0.0184 | 0.63 | 3.086 | 14 |
| 115 | Cl 39 | 0.0200 0.0000 −0.0000 | 0.68 | 2.942 | 12 |
| 116 | Cl 39 | 0.0052 0.0193 −0.0000 | 0.61 | 2.892 | 14 |
| 117 | Cl 39 | 0.0039 0.0067 0.0184 | 0.61 | 2.860 | 14 |
| 118 | Cl 40 | 0.0200 0.0000 −0.0000 | 0.48 | 2.956 | 14 |
| 119 | Cl 40 | 0.0052 0.0193 −0.0000 | 1.04 | 5.088 | 14 |
| 120 | Cl 40 | 0.0039 0.0067 0.0184 | 0.75 | 4.271 | 14 |
| 121 | Cl 41 | 0.0200 0.0000 −0.0000 | 0.79 | 3.603 | 14 |
| 122 | Cl 41 | 0.0052 0.0193 −0.0000 | 0.65 | 2.990 | 14 |
| 123 | Cl 41 | 0.0039 0.0067 0.0184 | 0.69 | 3.350 | 12 |
| 124 | Cl 42 | 0.0200 0.0000 −0.0000 | 0.70 | 2.909 | 12 |
| 125 | Cl 42 | 0.0052 0.0193 −0.0000 | 0.52 | 2.746 | 12 |
| 126 | Cl 42 | 0.0039 0.0067 0.0184 | 0.88 | 3.819 | 14 |
| 127 | Cl 43 | 0.0200 0.0000 −0.0000 | 0.67 | 3.060 | 12 |
| 128 | Cl 43 | 0.0052 0.0193 −0.0000 | 0.63 | 2.951 | 14 |
| 129 | Cl 43 | 0.0039 0.0067 0.0184 | 0.75 | 3.230 | 16 |
| 130 | Cl 44 | 0.0200 0.0000 −0.0000 | 0.55 | 2.907 | 14 |
| 131 | Cl 44 | 0.0052 0.0193 −0.0000 | 0.52 | 2.578 | 14 |
| 132 | Cl 44 | 0.0039 0.0067 0.0184 | 0.57 | 2.825 | 14 |
| 133 | Cl 45 | 0.0200 0.0000 −0.0000 | 0.77 | 3.843 | 12 |
| 134 | Cl 45 | 0.0052 0.0193 −0.0000 | 0.57 | 2.821 | 14 |
| 135 | Cl 45 | 0.0039 0.0067 0.0184 | 0.63 | 3.123 | 14 |
| 136 | Cl 46 | 0.0200 0.0000 −0.0000 | 0.66 | 3.063 | 14 |
| 137 | Cl 46 | 0.0052 0.0193 −0.0000 | 0.64 | 2.944 | 12 |
| 138 | Cl 46 | 0.0039 0.0067 0.0184 | 0.57 | 3.261 | 14 |
| 139 | Cl 47 | 0.0200 0.0000 −0.0000 | 0.71 | 3.316 | 12 |
| 140 | Cl 47 | 0.0052 0.0193 −0.0000 | 0.66 | 2.460 | 12 |
| 141 | Cl 47 | 0.0039 0.0067 0.0184 | 0.67 | 3.152 | 14 |
| 142 | Cl 48 | 0.0200 0.0000 −0.0000 | 0.75 | 3.493 | 14 |
| 143 | Cl 48 | 0.0052 0.0193 −0.0000 | 0.47 | 2.644 | 12 |
| 144 | Cl 48 | 0.0039 0.0067 0.0184 | 0.75 | 3.749 | 14 |
| 145 | Cl 49 | 0.0200 0.0000 −0.0000 | 0.85 | 3.977 | 14 |
| 146 | Cl 49 | 0.0052 0.0193 −0.0000 | 1.04 | 4.482 | 12 |
| 147 | Cl 49 | 0.0039 0.0067 0.0184 | 0.97 | 4.295 | 14 |
| 148 | Cl 50 | 0.0200 0.0000 −0.0000 | 0.72 | 3.429 | 12 |
| 149 | Cl 50 | 0.0052 0.0193 −0.0000 | 0.68 | 2.982 | 14 |
| 150 | Cl 50 | 0.0039 0.0067 0.0184 | 0.64 | 3.226 | 14 |
| 151 | Cl 51 | 0.0200 0.0000 −0.0000 | 0.61 | 2.659 | 14 |
| 152 | Cl 51 | 0.0052 0.0193 −0.0000 | 1.26 | 6.316 | 12 |
| 153 | Cl 51 | 0.0039 0.0067 0.0184 | 0.47 | 2.690 | 14 |
| 154 | Cl 52 | 0.0200 0.0000 −0.0000 | 0.62 | 2.839 | 14 |
| 155 | Cl 52 | 0.0052 0.0193 −0.0000 | 0.61 | 2.857 | 14 |
| 156 | Cl 52 | 0.0039 0.0067 0.0184 | 0.71 | 3.638 | 14 |
| 157 | Cl 53 | 0.0200 0.0000 −0.0000 | 0.61 | 2.800 | 14 |
| 158 | Cl 53 | 0.0052 0.0193 −0.0000 | 1.44 | 6.731 | 14 |
| 159 | Cl 53 | 0.0039 0.0067 0.0184 | 1.09 | 4.283 | 14 |
| 160 | Cl 54 | 0.0200 0.0000 −0.0000 | 1.16 | 3.888 | 14 |
| 161 | Cl 54 | 0.0052 0.0193 −0.0000 | 0.70 | 3.438 | 12 |
| 162 | Cl 54 | 0.0039 0.0067 0.0184 | 0.32 | 2.855 | 14 |
| 163 | Cl 55 | 0.0200 0.0000 −0.0000 | 0.64 | 3.550 | 12 |
| 164 | Cl 55 | 0.0052 0.0193 −0.0000 | 1.13 | 6.555 | 14 |
| 165 | Cl 55 | 0.0039 0.0067 0.0184 | 0.68 | 4.244 | 14 |
| 166 | Cl 56 | 0.0200 0.0000 −0.0000 | 0.49 | 3.035 | 12 |
| 167 | Cl 56 | 0.0052 0.0193 −0.0000 | 0.64 | 3.180 | 12 |
| 168 | Cl 56 | 0.0039 0.0067 0.0184 | 0.68 | 3.152 | 14 |
| 169 | K 57 | 0.0200 0.0000 −0.0000 | 0.50 | 2.657 | 12 |
| 170 | K 57 | 0.0052 0.0193 −0.0000 | 0.50 | 2.531 | 14 |
| 171 | K 57 | 0.0039 0.0067 0.0184 | 0.75 | 3.795 | 12 |
| 172 | K 58 | 0.0200 0.0000 −0.0000 | 0.31 | 2.252 | 14 |
| 173 | K 58 | 0.0052 0.0193 −0.0000 | 0.39 | 2.267 | 14 |
| 174 | K 58 | 0.0039 0.0067 0.0184 | 0.67 | 3.186 | 16 |
| 175 | Cu 59 | 0.0200 0.0000 −0.0000 | 0.32 | 2.028 | 14 |
| 176 | Cu 59 | 0.0052 0.0193 −0.0000 | 1.48 | 7.085 | 14 |
| 177 | Cu 59 | 0.0039 0.0067 0.0184 | 0.77 | 3.594 | 14 |
| 178 | Cu 60 | 0.0200 0.0000 −0.0000 | 0.21 | 1.840 | 12 |
| 179 | Cu 60 | 0.0052 0.0193 −0.0000 | 1.28 | 7.355 | 16 |
| 180 | Cu 60 | 0.0039 0.0067 0.0184 | 0.58 | 2.546 | 12 |
| 181 | Cu 61 | 0.0200 0.0000 −0.0000 | 1.22 | 5.651 | 12 |
| 182 | Cu 61 | 0.0052 0.0193 −0.0000 | 0.06 | 0.540 | 14 |
| 183 | Cu 61 | 0.0039 0.0067 0.0184 | 0.64 | 3.282 | 12 |
| 184 | Cu 62 | 0.0200 0.0000 −0.0000 | 0.19 | 1.171 | 14 |
| 185 | Cu 62 | 0.0052 0.0193 −0.0000 | 1.40 | 6.640 | 14 |
| 186 | Cu 62 | 0.0039 0.0067 0.0184 | 0.31 | 2.232 | 14 |
| 187 | Ag 63 | 0.0200 0.0000 −0.0000 | 0.21 | 0.965 | 14 |
| 188 | Ag 63 | 0.0052 0.0193 −0.0000 | 0.82 | 3.965 | 14 |
| 189 | Ag 63 | 0.0039 0.0067 0.0184 | 0.52 | 2.291 | 12 |
| 190 | Ag 64 | 0.0200 0.0000 −0.0000 | −0.08 | 0.904 | 14 |
| 191 | Ag 64 | 0.0052 0.0193 −0.0000 | 0.73 | 5.599 | 16 |
| 192 | Ag 64 | 0.0039 0.0067 0.0184 | 0.32 | 2.488 | 14 |
| 193 | Li 1 | −0.0200 −0.0000 0.0000 | 0.43 | 2.169 | 14 |
| 194 | Li 1 | −0.0052 −0.0193 0.0000 | 0.61 | 2.259 | 14 |
| 195 | Li 1 | −0.0039 −0.0067 −0.0184 | 0.33 | 1.563 | 16 |
| 196 | Li 2 | −0.0200 −0.0000 0.0000 | 0.44 | 2.160 | 14 |
| 197 | Li 2 | −0.0052 −0.0193 0.0000 | 0.50 | 2.129 | 12 |
| 198 | Li 2 | −0.0039 −0.0067 −0.0184 | 0.40 | 1.399 | 16 |
| 199 | Li 3 | −0.0200 −0.0000 0.0000 | 0.42 | 1.643 | 12 |
| 200 | Li 3 | −0.0052 −0.0193 0.0000 | 0.18 | 0.863 | 12 |
| 201 | Li 3 | −0.0039 −0.0067 −0.0184 | 0.66 | 2.883 | 14 |
| 202 | Li 4 | −0.0200 −0.0000 0.0000 | 0.42 | 1.184 | 14 |
| 203 | Li 4 | −0.0052 −0.0193 0.0000 | 0.25 | 1.598 | 12 |
| 204 | Li 4 | −0.0039 −0.0067 −0.0184 | 0.19 | 1.975 | 14 |
| 205 | Li 5 | −0.0200 −0.0000 0.0000 | 0.19 | 2.334 | 12 |
| 206 | Li 5 | −0.0052 −0.0193 0.0000 | 0.20 | 0.879 | 12 |
| 207 | Li 5 | −0.0039 −0.0067 −0.0184 | 0.31 | 2.300 | 14 |
| 208 | Li 6 | −0.0200 −0.0000 0.0000 | 0.38 | 1.499 | 14 |
| 209 | Li 6 | −0.0052 −0.0193 0.0000 | 0.37 | 0.995 | 12 |
| 210 | Li 6 | −0.0039 −0.0067 −0.0184 | 0.35 | 1.234 | 14 |
| 211 | Li 7 | −0.0200 −0.0000 0.0000 | 0.38 | 1.123 | 14 |
| 212 | Li 7 | −0.0052 −0.0193 0.0000 | 0.46 | 0.590 | 14 |
| 213 | Li 7 | −0.0039 −0.0067 −0.0184 | 0.40 | 1.828 | 14 |
| 214 | Li 8 | −0.0200 −0.0000 0.0000 | 0.37 | 0.951 | 14 |
| 215 | Li 8 | −0.0052 −0.0193 0.0000 | 0.63 | 3.198 | 12 |
| 216 | Li 8 | −0.0039 −0.0067 −0.0184 | 0.23 | 0.691 | 14 |
| 217 | Li 9 | −0.0200 −0.0000 0.0000 | 0.34 | 1.795 | 12 |
| 218 | Li 9 | −0.0052 −0.0193 0.0000 | 0.45 | 1.647 | 14 |
| 219 | Li 9 | −0.0039 −0.0067 −0.0184 | 0.30 | 2.311 | 14 |
| 220 | Li 10 | −0.0200 −0.0000 0.0000 | 0.40 | 1.762 | 12 |
| 221 | Li 10 | −0.0052 −0.0193 0.0000 | 0.29 | 1.951 | 12 |
| 222 | Li 10 | −0.0039 −0.0067 −0.0184 | 0.24 | 1.484 | 14 |
| 223 | Li 11 | −0.0200 −0.0000 0.0000 | 0.18 | 1.435 | 14 |
| 224 | Li 11 | −0.0052 −0.0193 0.0000 | 0.25 | 2.053 | 16 |
| 225 | Li 11 | −0.0039 −0.0067 −0.0184 | 0.46 | 1.641 | 14 |
| 226 | Li 12 | −0.0200 −0.0000 0.0000 | 0.46 | 1.867 | 14 |
| 227 | Li 12 | −0.0052 −0.0193 0.0000 | 0.18 | 0.675 | 14 |
| 228 | Li 12 | −0.0039 −0.0067 −0.0184 | 0.33 | 0.986 | 14 |
| 229 | Li 13 | −0.0200 −0.0000 0.0000 | 0.24 | 0.690 | 12 |
| 230 | Li 13 | −0.0052 −0.0193 0.0000 | 0.33 | 2.398 | 12 |
| 231 | Li 13 | −0.0039 −0.0067 −0.0184 | 0.29 | 1.449 | 14 |
| 232 | Li 14 | −0.0200 −0.0000 0.0000 | 0.46 | 2.339 | 14 |
| 233 | Li 14 | −0.0052 −0.0193 0.0000 | 0.38 | 1.157 | 12 |
| 234 | Li 14 | −0.0039 −0.0067 −0.0184 | 0.47 | 0.924 | 14 |
| 235 | Li 15 | −0.0200 −0.0000 0.0000 | 0.21 | 1.399 | 12 |
| 236 | Li 15 | −0.0052 −0.0193 0.0000 | 0.28 | 1.793 | 14 |
| 237 | Li 15 | −0.0039 −0.0067 −0.0184 | 0.13 | 2.850 | 14 |
| 238 | Li 16 | −0.0200 −0.0000 0.0000 | 0.37 | 1.761 | 14 |
| 239 | Li 16 | −0.0052 −0.0193 0.0000 | 0.21 | 0.928 | 12 |
| 240 | Li 16 | −0.0039 −0.0067 −0.0184 | 0.32 | 0.932 | 14 |
| 241 | Li 17 | −0.0200 −0.0000 0.0000 | 0.24 | 1.635 | 14 |
| 242 | Li 17 | −0.0052 −0.0193 0.0000 | 0.22 | 1.143 | 12 |
| 243 | Li 17 | −0.0039 −0.0067 −0.0184 | 0.22 | 1.827 | 12 |
| 244 | Li 18 | −0.0200 −0.0000 0.0000 | 0.38 | 1.926 | 12 |
| 245 | Li 18 | −0.0052 −0.0193 0.0000 | 0.53 | 1.608 | 12 |
| 246 | Li 18 | −0.0039 −0.0067 −0.0184 | 0.63 | 2.183 | 12 |
| 247 | Li 19 | −0.0200 −0.0000 0.0000 | 0.57 | 2.042 | 12 |
| 248 | Li 19 | −0.0052 −0.0193 0.0000 | 0.22 | 1.283 | 12 |
| 249 | Li 19 | −0.0039 −0.0067 −0.0184 | 0.33 | 2.325 | 14 |
| 250 | Na 20 | −0.0200 −0.0000 0.0000 | 0.69 | 2.785 | 14 |
| 251 | Na 20 | −0.0052 −0.0193 0.0000 | 0.73 | 2.778 | 14 |
| 252 | Na 20 | −0.0039 −0.0067 −0.0184 | 0.63 | 2.839 | 14 |
| 253 | Na 21 | −0.0200 −0.0000 0.0000 | 0.52 | 1.695 | 12 |
| 254 | Na 21 | −0.0052 −0.0193 0.0000 | 1.13 | 4.447 | 12 |
| 255 | Na 21 | −0.0039 −0.0067 −0.0184 | 0.56 | 2.613 | 12 |
| 256 | Na 22 | −0.0200 −0.0000 0.0000 | 0.47 | 2.604 | 12 |
| 257 | Na 22 | −0.0052 −0.0193 0.0000 | 0.80 | 2.422 | 14 |
| 258 | Na 22 | −0.0039 −0.0067 −0.0184 | 0.25 | 1.647 | 14 |
| 259 | Na 23 | −0.0200 −0.0000 0.0000 | 0.30 | 1.607 | 12 |
| 260 | Na 23 | −0.0052 −0.0193 0.0000 | 1.04 | 5.345 | 14 |
| 261 | Na 23 | −0.0039 −0.0067 −0.0184 | 0.34 | 2.540 | 12 |
| 262 | Na 24 | −0.0200 −0.0000 0.0000 | 0.40 | 2.656 | 14 |
| 263 | Na 24 | −0.0052 −0.0193 0.0000 | 0.76 | 3.949 | 14 |
| 264 | Na 24 | −0.0039 −0.0067 −0.0184 | 0.48 | 2.087 | 14 |
| 265 | Cl 25 | −0.0200 −0.0000 0.0000 | 0.56 | 3.408 | 14 |
| 266 | Cl 25 | −0.0052 −0.0193 0.0000 | 0.86 | 4.477 | 14 |
| 267 | Cl 25 | −0.0039 −0.0067 −0.0184 | 0.87 | 3.842 | 16 |
| 268 | Cl 26 | −0.0200 −0.0000 0.0000 | 0.65 | 3.346 | 12 |
| 269 | Cl 26 | −0.0052 −0.0193 0.0000 | 1.11 | 6.424 | 14 |
| 270 | Cl 26 | −0.0039 −0.0067 −0.0184 | 0.38 | 2.179 | 14 |
| 271 | Cl 27 | −0.0200 −0.0000 0.0000 | 0.43 | 2.665 | 14 |
| 272 | Cl 27 | −0.0052 −0.0193 0.0000 | 0.92 | 6.015 | 14 |
| 273 | Cl 27 | −0.0039 −0.0067 −0.0184 | 0.32 | 2.816 | 16 |
| 274 | Cl 28 | −0.0200 −0.0000 0.0000 | 0.91 | 3.557 | 12 |
| 275 | Cl 28 | −0.0052 −0.0193 0.0000 | 0.71 | 2.921 | 12 |
| 276 | Cl 28 | −0.0039 −0.0067 −0.0184 | 1.13 | 4.047 | 12 |
| 277 | Cl 29 | −0.0200 −0.0000 0.0000 | 0.16 | 2.520 | 14 |
| 278 | Cl 29 | −0.0052 −0.0193 0.0000 | 0.66 | 5.321 | 14 |
| 279 | Cl 29 | −0.0039 −0.0067 −0.0184 | 0.53 | 3.610 | 14 |
| 280 | Cl 30 | −0.0200 −0.0000 0.0000 | 0.75 | 3.159 | 12 |
| 281 | Cl 30 | −0.0052 −0.0193 0.0000 | 0.88 | 4.312 | 16 |
| 282 | Cl 30 | −0.0039 −0.0067 −0.0184 | 0.66 | 2.560 | 14 |
| 283 | Cl 31 | −0.0200 −0.0000 0.0000 | 0.75 | 3.107 | 12 |
| 284 | Cl 31 | −0.0052 −0.0193 0.0000 | 0.49 | 2.775 | 14 |
| 285 | Cl 31 | −0.0039 −0.0067 −0.0184 | 0.85 | 3.679 | 14 |
| 286 | Cl 32 | −0.0200 −0.0000 0.0000 | 0.60 | 3.018 | 12 |
| 287 | Cl 32 | −0.0052 −0.0193 0.0000 | 1.12 | 5.644 | 14 |
| 288 | Cl 32 | −0.0039 −0.0067 −0.0184 | 0.51 | 2.889 | 14 |
| 289 | Cl 33 | −0.0200 −0.0000 0.0000 | 0.74 | 3.335 | 14 |
| 290 | Cl 33 | −0.0052 −0.0193 0.0000 | 0.72 | 3.759 | 14 |
| 291 | Cl 33 | −0.0039 −0.0067 −0.0184 | 0.72 | 3.842 | 14 |
| 292 | Cl 34 | −0.0200 −0.0000 0.0000 | 0.87 | 4.078 | 12 |
| 293 | Cl 34 | −0.0052 −0.0193 0.0000 | 1.18 | 5.273 | 12 |
| 294 | Cl 34 | −0.0039 −0.0067 −0.0184 | 0.91 | 4.645 | 14 |
| 295 | Cl 35 | −0.0200 −0.0000 0.0000 | 0.46 | 3.128 | 12 |
| 296 | Cl 35 | −0.0052 −0.0193 0.0000 | 0.62 | 3.014 | 14 |
| 297 | Cl 35 | −0.0039 −0.0067 −0.0184 | 0.64 | 3.728 | 14 |
| 298 | Cl 36 | −0.0200 −0.0000 0.0000 | 0.54 | 2.504 | 14 |
| 299 | Cl 36 | −0.0052 −0.0193 0.0000 | 0.89 | 5.163 | 14 |
| 300 | Cl 36 | −0.0039 −0.0067 −0.0184 | 0.73 | 2.937 | 14 |
| 301 | Cl 37 | −0.0200 −0.0000 0.0000 | 0.52 | 3.066 | 12 |
| 302 | Cl 37 | −0.0052 −0.0193 0.0000 | 0.56 | 2.966 | 12 |
| 303 | Cl 37 | −0.0039 −0.0067 −0.0184 | 0.56 | 3.412 | 12 |
| 304 | Cl 38 | −0.0200 −0.0000 0.0000 | 1.41 | 5.578 | 14 |
| 305 | Cl 38 | −0.0052 −0.0193 0.0000 | 0.37 | 2.064 | 12 |
| 306 | Cl 38 | −0.0039 −0.0067 −0.0184 | 0.57 | 3.016 | 12 |
| 307 | Cl 39 | −0.0200 −0.0000 0.0000 | 0.51 | 2.968 | 14 |
| 308 | Cl 39 | −0.0052 −0.0193 0.0000 | 0.55 | 2.864 | 12 |
| 309 | Cl 39 | −0.0039 −0.0067 −0.0184 | 0.52 | 2.808 | 12 |
| 310 | Cl 40 | −0.0200 −0.0000 0.0000 | 0.70 | 2.911 | 14 |
| 311 | Cl 40 | −0.0052 −0.0193 0.0000 | 1.00 | 5.148 | 12 |
| 312 | Cl 40 | −0.0039 −0.0067 −0.0184 | 0.94 | 4.136 | 14 |
| 313 | Cl 41 | −0.0200 −0.0000 0.0000 | 0.67 | 3.607 | 12 |
| 314 | Cl 41 | −0.0052 −0.0193 0.0000 | 0.56 | 2.978 | 12 |
| 315 | Cl 41 | −0.0039 −0.0067 −0.0184 | 0.66 | 3.349 | 12 |
| 316 | Cl 42 | −0.0200 −0.0000 0.0000 | 0.48 | 2.899 | 14 |
| 317 | Cl 42 | −0.0052 −0.0193 0.0000 | 0.60 | 2.789 | 14 |
| 318 | Cl 42 | −0.0039 −0.0067 −0.0184 | 0.63 | 3.655 | 14 |
| 319 | Cl 43 | −0.0200 −0.0000 0.0000 | 0.56 | 3.058 | 12 |
| 320 | Cl 43 | −0.0052 −0.0193 0.0000 | 0.57 | 2.991 | 12 |
| 321 | Cl 43 | −0.0039 −0.0067 −0.0184 | 0.56 | 3.296 | 12 |
| 322 | Cl 44 | −0.0200 −0.0000 0.0000 | 0.61 | 2.901 | 12 |
| 323 | Cl 44 | −0.0052 −0.0193 0.0000 | 0.52 | 2.578 | 12 |
| 324 | Cl 44 | −0.0039 −0.0067 −0.0184 | 0.53 | 2.684 | 14 |
| 325 | Cl 45 | −0.0200 −0.0000 0.0000 | 0.76 | 3.825 | 14 |
| 326 | Cl 45 | −0.0052 −0.0193 0.0000 | 0.57 | 2.832 | 12 |
| 327 | Cl 45 | −0.0039 −0.0067 −0.0184 | 0.64 | 3.232 | 14 |
| 328 | Cl 46 | −0.0200 −0.0000 0.0000 | 0.57 | 3.045 | 12 |
| 329 | Cl 46 | −0.0052 −0.0193 0.0000 | 0.55 | 2.935 | 14 |
| 330 | Cl 46 | −0.0039 −0.0067 −0.0184 | 0.74 | 3.253 | 14 |
| 331 | Cl 47 | −0.0200 −0.0000 0.0000 | 0.62 | 3.310 | 12 |
| 332 | Cl 47 | −0.0052 −0.0193 0.0000 | 0.33 | 2.486 | 14 |
| 333 | Cl 47 | −0.0039 −0.0067 −0.0184 | 0.62 | 3.208 | 12 |
| 334 | Cl 48 | −0.0200 −0.0000 0.0000 | 0.65 | 3.475 | 12 |
| 335 | Cl 48 | −0.0052 −0.0193 0.0000 | 0.61 | 2.676 | 14 |
| 336 | Cl 48 | −0.0039 −0.0067 −0.0184 | 0.71 | 3.527 | 14 |
| 337 | Cl 49 | −0.0200 −0.0000 0.0000 | 0.78 | 4.020 | 14 |
| 338 | Cl 49 | −0.0052 −0.0193 0.0000 | 0.78 | 4.506 | 12 |
| 339 | Cl 49 | −0.0039 −0.0067 −0.0184 | 0.79 | 4.335 | 12 |
| 340 | Cl 50 | −0.0200 −0.0000 0.0000 | 0.67 | 3.416 | 12 |
| 341 | Cl 50 | −0.0052 −0.0193 0.0000 | 0.52 | 2.937 | 14 |
| 342 | Cl 50 | −0.0039 −0.0067 −0.0184 | 0.68 | 3.320 | 14 |
| 343 | Cl 51 | −0.0200 −0.0000 0.0000 | 0.48 | 2.714 | 14 |
| 344 | Cl 51 | −0.0052 −0.0193 0.0000 | 1.25 | 6.320 | 12 |
| 345 | Cl 51 | −0.0039 −0.0067 −0.0184 | 0.65 | 2.879 | 14 |
| 346 | Cl 52 | −0.0200 −0.0000 0.0000 | 0.54 | 2.882 | 14 |
| 347 | Cl 52 | −0.0052 −0.0193 0.0000 | 0.55 | 2.886 | 14 |
| 348 | Cl 52 | −0.0039 −0.0067 −0.0184 | 0.73 | 3.567 | 12 |
| 349 | Cl 53 | −0.0200 −0.0000 0.0000 | 0.51 | 2.793 | 14 |
| 350 | Cl 53 | −0.0052 −0.0193 0.0000 | 1.19 | 6.363 | 14 |
| 351 | Cl 53 | −0.0039 −0.0067 −0.0184 | 0.64 | 4.366 | 14 |
| 352 | Cl 54 | −0.0200 −0.0000 0.0000 | 0.38 | 3.799 | 16 |
| 353 | Cl 54 | −0.0052 −0.0193 0.0000 | 0.67 | 3.399 | 12 |
| 354 | Cl 54 | −0.0039 −0.0067 −0.0184 | 0.86 | 2.936 | 12 |
| 355 | Cl 55 | −0.0200 −0.0000 0.0000 | 0.78 | 3.556 | 14 |
| 356 | Cl 55 | −0.0052 −0.0193 0.0000 | 1.57 | 6.909 | 14 |
| 357 | Cl 55 | −0.0039 −0.0067 −0.0184 | 1.06 | 4.434 | 16 |
| 358 | Cl 56 | −0.0200 −0.0000 0.0000 | 0.73 | 3.019 | 14 |
| 359 | Cl 56 | −0.0052 −0.0193 0.0000 | 0.64 | 3.146 | 14 |
| 360 | Cl 56 | −0.0039 −0.0067 −0.0184 | 0.61 | 3.190 | 14 |
| 361 | K 57 | −0.0200 −0.0000 0.0000 | 0.56 | 2.646 | 14 |
| 362 | K 57 | −0.0052 −0.0193 0.0000 | 0.51 | 2.524 | 12 |
| 363 | K 57 | −0.0039 −0.0067 −0.0184 | 0.77 | 3.820 | 14 |
| 364 | K 58 | −0.0200 −0.0000 0.0000 | 0.59 | 2.235 | 12 |
| 365 | K 58 | −0.0052 −0.0193 0.0000 | 0.52 | 2.281 | 12 |
| 366 | K 58 | −0.0039 −0.0067 −0.0184 | 0.61 | 3.165 | 14 |
| 367 | Cu 59 | −0.0200 −0.0000 0.0000 | 0.49 | 2.021 | 12 |
| 368 | Cu 59 | −0.0052 −0.0193 0.0000 | 1.33 | 6.987 | 12 |
| 369 | Cu 59 | −0.0039 −0.0067 −0.0184 | 0.68 | 3.618 | 14 |
| 370 | Cu 60 | −0.0200 −0.0000 0.0000 | 0.53 | 1.887 | 14 |
| 371 | Cu 60 | −0.0052 −0.0193 0.0000 | 1.66 | 7.354 | 12 |
| 372 | Cu 60 | −0.0039 −0.0067 −0.0184 | 0.45 | 2.629 | 14 |
| 373 | Cu 61 | −0.0200 −0.0000 0.0000 | 1.01 | 5.461 | 14 |
| 374 | Cu 61 | −0.0052 −0.0193 0.0000 | 0.16 | 0.521 | 12 |
| 375 | Cu 61 | −0.0039 −0.0067 −0.0184 | 0.67 | 3.232 | 14 |
| 376 | Cu 62 | −0.0200 −0.0000 0.0000 | 0.28 | 1.155 | 14 |
| 377 | Cu 62 | −0.0052 −0.0193 0.0000 | 1.26 | 6.656 | 12 |
| 378 | Cu 62 | −0.0039 −0.0067 −0.0184 | 0.60 | 2.257 | 14 |
| 379 | Ag 63 | −0.0200 −0.0000 0.0000 | 0.20 | 1.021 | 14 |
| 380 | Ag 63 | −0.0052 −0.0193 0.0000 | 0.77 | 3.909 | 13 |
| 381 | Ag 63 | −0.0039 −0.0067 −0.0184 | 0.41 | 2.358 | 12 |
| 382 | Ag 64 | −0.0200 −0.0000 0.0000 | 0.45 | 0.922 | 14 |
| 383 | Ag 64 | −0.0052 −0.0193 0.0000 | 1.52 | 5.669 | 16 |
| 384 | Ag 64 | −0.0039 −0.0067 −0.0184 | 0.69 | 2.547 | 12 |

## The run that the report quotes

```
DAV:   6    -0.489594000463E+03    0.10726E-02   -0.23278E-03  7740   0.162E-01    0.284E-01
DAV:   7    -0.489592850259E+03    0.11502E-02   -0.18044E-03  6720   0.120E-01    0.877E-02
DAV:   8    -0.489592547335E+03    0.30292E-03   -0.63512E-04  7680   0.114E-01    0.814E-02
DAV:   9    -0.489592464854E+03    0.82482E-04   -0.17320E-04  7500   0.476E-02    0.549E-02
DAV:  10    -0.489592471016E+03   -0.61617E-05   -0.27982E-04  7560   0.564E-02    0.243E-02
DAV:  11    -0.489592435611E+03    0.35404E-04   -0.59438E-05  7680   0.247E-02    0.136E-02
DAV:  12    -0.489592436388E+03   -0.77645E-06   -0.86147E-06  5820   0.155E-02
   1 F= -.48959244E+03 E0= -.48959244E+03  d E =-.659096E-19
```

```
  FREE ENERGIE OF THE ION-ELECTRON SYSTEM (eV)
  ---------------------------------------------------
  free  energy   TOTEN  =      -489.59243639 eV

  energy  without entropy=     -489.59243639  energy(sigma->0) =     -489.59243639
 POSITION                                       TOTAL-FORCE (eV/Angst)
 -----------------------------------------------------------------------------------
      4.86558      8.64372      4.88434        -0.003721      0.002018      0.001326
      7.45132     10.63295      3.42084         0.000803      0.001834      0.008125
      1.32193      1.59786      2.83470        -0.004321      0.003146     -0.002179
      7.49845      2.56954      2.03816         0.009139     -0.004618     -0.006366
      9.62799      4.64772      4.19422        -0.008997      0.007407      0.001579
      4.14663      3.52328      1.35828        -0.003154      0.003960      0.004758
      6.13496      5.61488      3.49861         0.009278      0.012677     -0.006498
     10.18783      4.42254      0.79071         0.010420     -0.007755      0.009103
      2.66420      6.57485      2.86792        -0.006710     -0.000089     -0.014249
      8.84680      7.56834      2.09586         0.007547     -0.001444     -0.008631
      5.48657      8.49027      1.36163         0.001181     -0.006683      0.001998
      8.20102      7.74789      5.60790        -0.000689      0.003254      0.006240
     10.95818      9.67838      4.21049         0.002113     -0.005957     -0.002933
      6.91366      2.75666      5.60812        -0.001123      0.008760      0.019151
     11.67164      6.67017      6.33612        -0.000332     -0.005394     -0.020855
      6.78189     10.82459      6.93824         0.000881      0.002599      0.010791
      5.45714      5.77612      6.99337        -0.004848      0.000504     -0.002222
     13.09210     11.87007      6.32302        -0.006690      0.007563      0.000628
      3.41227      3.70887      4.87642         0.003847     -0.008331     -0.014344
     11.67666      9.48034      0.63452         0.011270      0.000358     -0.004308
      8.10075      4.95656     11.95717         0.008631      0.008016     -0.006019
      7.61666      7.91079      9.54535        -0.004503      0.013266     -0.010685
      9.48297      9.91513     11.96451        -0.001442     -0.000543     -0.006632
      4.05686      8.85517      8.74160        -0.009618     -0.001045      0.003453
      8.81799     10.33041      9.22684        -0.005600      0.000843      0.005842
      6.60915     12.95209     11.36364        -0.022305     -0.071984      0.014693
      4.87518     11.36957      8.39653        -0.005032     -0.011921     -0.005895
      4.76387      6.02528      1.46291         0.009041      0.007616      0.012354
     11.09593     12.64022      7.67451        -0.017364     -0.016901      0.000771
      6.81554      5.28936      9.45764         0.004352     -0.000336      0.006409
      4.87279      3.27756      6.92317         0.006412     -0.005344      0.007590
     10.08271     12.44366     12.23789         0.001217     -0.000331     -0.004442
     11.12402      4.25453      6.10718         0.004214     -0.003105     -0.001303
      9.62175      6.95012      7.89723         0.003409      0.005955     -0.004479
      7.49368      5.29947      5.56789        -0.008694      0.002642     -0.004727
     10.52563      4.77823     10.53427         0.001247     -0.007347      0.006385
      4.08525      6.24597      4.92612        -0.004141     -0.001274     -0.002970
     12.14856      9.32847      6.54691         0.013536     -0.005825     -0.000475
     10.29799      7.18702      4.26376        -0.004682     -0.000443     -0.000396
      3.42925      6.28552      8.31959         0.005295     -0.004396      0.006751
      6.83567      8.12992      3.49916        -0.003854     -0.001403      0.001964
      5.39218     11.13494      4.90512        -0.004136      0.003034     -0.002711
      3.37185      9.03847      2.91174        -0.001804     -0.001559     -0.001114
      6.21501      8.28378      7.09216         0.002423     -0.000449      0.000510
      9.52188     10.04508      2.13986        -0.002649      0.000504      0.001804
      5.47385      3.12399      3.47284        -0.002453     -0.001049      0.005460
      3.35187      1.01656      1.37699        -0.003808     -0.006351      0.001525
      8.83582     10.22361      5.61485        -0.002591      0.004072      0.000285
      9.59741      2.07289      0.95664        -0.000436      0.000378     -0.001311
      8.23316      5.07880      2.13011         0.000530     -0.004293      0.000642
      8.66550      7.47010     12.17639        -0.004982      0.001857      0.003921
      8.93399      2.14947      4.27691        -0.002457     -0.000501      0.002977
      5.55040      8.78171     11.11973        -0.016379     -0.088621     -0.042060
     10.93138      6.86211      0.72622        -0.020035      0.006665      0.014802
     11.76965      8.81718     10.66768         0.004615      0.009311      0.005053
      2.06086      4.10152      2.72342         0.004541     -0.001096     -0.004084
      4.35326      5.98121     11.11056         0.000234     -0.003563      0.000252
     12.27560     11.82112     10.26215         0.007110      0.002412     -0.003775
     10.80515      6.95853      9.92931         0.004829     -0.004988     -0.001648
      5.87837     10.85109     11.84702         0.043999      0.150071      0.006101
     10.29957     10.04262      7.58235        -0.004603      0.003660      0.000950
      8.59217      4.91806      7.75139         0.002772     -0.004665      0.008991
      8.42201     12.89483      9.43768        -0.004268     -0.001066      0.000885
      2.49112      3.88837      8.64514         0.013532      0.016288      0.003246
 -----------------------------------------------------------------------------------
    total drift:                                0.015480     -0.002457     -0.011108
```

Further known sources of error: the form of the fit or interpolation; the PAW files or their frozen cores.
